# Thermal expansion and heat capacity: VCo5F20, polymorph S6

The nominal charges in VCo5F20 are V +5, Co +3 and F -1.

Thermal expansion and heat capacity of polymorph S6, from harmonic phonons in the learned potential
| At 300 K | Value | Error bar | The bar covers |
| --- | --- | --- | --- |
| Volume expansion, first order (10⁻⁶/K) | 76.3 | ±10.9 | supercell, mesh and strain; the two theories |
| Volume expansion, quasi-harmonic over volume (10⁻⁶/K) | 65.5 | ±13.9 | the two theories; the fit's range |
| Grüneisen parameter, αBV/Cv | 0.54 | ±0.08 | supercell, mesh and strain; the two theories |
| Cp (J/(K mol of atoms)) | 20.55 | ±0.07 | supercell, mesh and strain; the expansion's bar |
| Vibrational entropy (J/(K mol of atoms)) | 23.23 | ±0.01 | supercell, mesh and strain |
| Static bulk modulus (GPa) | 17.8 | ±0.1 | supercell, mesh and strain |
| Bulk modulus, quasi-harmonic over volume (GPa) | 14.2 | ±0.8 | the fit's range |
| Cp (J/(g K)) | 0.736 | ±0.003 | supercell, mesh and strain; the expansion's bar |
| Debye temperature of the hot limit, from the mean square frequency (K) | 672 | not calculated | nothing |

Linear expansion of S6 at 300 K, to first order (10⁻⁶/K)
| Run | Along a | Along b | Along c | Least principal value | Middle | Greatest |
| --- | --- | --- | --- | --- | --- | --- |
| Main | 5.5 | 27.8 | 38.8 | 2.4 | 27.8 | 46.1 |
| Repeated with other settings | 5.7 | 27.6 | 38.3 | 2.0 | 27.6 | 46.4 |

Against temperature
| T (K) | Volume expansion, first order (10⁻⁶/K) | Volume expansion, quasi-harmonic over volume (10⁻⁶/K) | Cp, first order (J/(g K)) | Bulk modulus, quasi-harmonic over volume (GPa) |
| --- | --- | --- | --- | --- |
| 100 | 53.0 | 49.4 | 0.344 | 15.8 |
| 200 | 69.9 | 63.1 | 0.610 | 14.9 |
| 300 | 76.3 | 65.5 | 0.736 | 14.2 |
| 400 | 79.2 | 63.1 | 0.802 | 13.7 |
| 600 | 81.6 | 52.2 | 0.864 | 13.6 |

Sources of the error bar on the first-order volume expansion of S6, added in quadrature
| Source | Arithmetic | Change (10⁻⁶/K) |
| --- | --- | --- |
| supercell, mesh and strain | 76.06 − 76.34 | −0.28 |
| the two theories | 65.48 − 76.34 | −10.86 |

Limits and warnings
No bar covers anharmonicity beyond the quasi-harmonic level or the functional's error.
The potential has no spins, so magnetic order, its heat capacity and its coupling to the lattice are left out.
In S6 47% of the rms force at 600 K isn't harmonic, so its values at that temperature and above are rough.
No separate long-range electric term is added to the phonons, so the splitting of longitudinal from transverse optical modes is missing at Γ and rough near it.
Values above room temperature assume that the phase survives. The electrons' heat capacity is left out.

Wall time and hardware
The relaxation and the phonons at rest, under strain and at each volume, with their tests, in the learned potential, for S6 (52 atoms in the cell): 142 s on one H100 and 20 CPU cores, both shared with up to five other calculations.


The route over volume fits a parabola to the phonons' free energy and entropy. On the same volumes, other polynomials give:
| T (K) | Fit | Volume expansion (10⁻⁶/K) | Bulk modulus (GPa) |
| --- | --- | --- | --- |
| 300 | Parabola, as above | 65.5 | 14.2 |
| 300 | Cubic | 56.3 | 16.8 |
| 300 | Quartic | 57.3 | 17.0 |
| 600 | Parabola, as above | 52.2 | 13.6 |
| 600 | Cubic | 27.7 | 24.1 |
| 600 | Quartic | 23.3 | 28.6 |
So these quasi-harmonic values hang on the fit's order, which no bar covers. The higher orders also follow the noise more, so they
  don't replace the parabola's.